# Thermoelectric transport: K7Na7Tl7Ag7Hg8O18, polymorph S17

The nominal charges in K7Na7Tl7Ag7Hg8O18 are K +1, Na +1, Tl +1, Ag +1, Hg +1 and O -2.

Seebeck coefficient from the bands alone at 300 K, by net doping, for S17 with a gap of 1.44 eV, in μV/K (VASP, r²SCAN without spin–orbit coupling; BoltzTraP2; ± is the largest change with a tenth of the k-points left out)
| State | Carriers | 10¹⁸ per cm³ | 10¹⁹ | 10²⁰ | 10¹⁹, with the rate following the density of states |
| --- | --- | --- | --- | --- | --- |
| S17 | holes | +558 | +362 ± 2 | +183 | +279 |
| S17 | electrons | −603 | −405 ± 6 | −210 | −344 |

No power factor or zT
Neither is given for holes and electrons, since their scattering wasn't calculated.
